# Local structure and the atoms' vibrations: CeV3SbF20, polymorph S8

The nominal charges in CeV3SbF20 are Ce +3, V +4, Sb +5 and F -1.

Local structure and the atoms' vibrations of polymorph S8: near contacts, from the learned potential's harmonic phonons
| Pair | Contacts in the primitive cell | Mean length (Å) | Static variance (Å²) | Thermal σ² at 20 K (Å²) | At 300 K | Range of lengths (Å) | Range of σ² at 300 K |
| --- | --- | --- | --- | --- | --- | --- | --- |
| V–F | 36 | 1.855 | 0.0113 | 0.0023 | 0.0030 | 1.681 to 2.058 | 0.0016 to 0.0060 |
| Sb–F | 12 | 1.887 | 0.0019 | 0.0017 | 0.0019 | 1.838 to 1.948 | 0.0015 to 0.0024 |
| Ce–F | 16 | 2.405 | 0.0073 | 0.0033 | 0.0074 | 2.318 to 2.603 | 0.0051 to 0.0151 |

The atoms' vibrations in S8, where β is the reduced partition function ratio for a nominal isotope one unit heavier than the element's mean mass
| Element | Kinetic energy at 300 K (meV) | Mean force constant (N/m) | 1000 ln β per mass unit at 300 K | At 600 K |
| --- | --- | --- | --- | --- |
| F | 48.48 | 164 | 18.76 | 5.10 |
| V | 51.36 | 581 | 9.37 | 2.58 |
| Sb | 46.60 | 861 | 2.46 | 0.68 |
| Ce | 40.72 | 222 | 0.53 | 0.14 |

Limits and warnings
The motion is harmonic, so the peaks are symmetric. These values have no error bar of their own.
The potential has no spins, so magnetic order, its heat capacity and its coupling to the lattice are left out.
In S8 47% of the rms force at 600 K isn't harmonic, so its values at that temperature and above are rough.
No separate long-range electric term is added to the phonons, so the splitting of longitudinal from transverse optical modes is missing at Γ and rough near it.

Wall time and hardware
The phonons, the pair distributions and the neutron spectra together, in the learned potential, for S8 (50 atoms in the cell): 99 s on one H100 and 20 CPU cores, both shared with up to five other calculations.


Relaxed in the learned potential, S8 has the same structure as S11, with no atom over 0.01 Å from its counterpart. So these values
  are that one structure's, and can't tell those polymorphs apart.